# Thermal expansion and heat capacity: BaSrHgPbO4, polymorph S6

The nominal charges in BaSrHgPbO4 are Ba +2, Sr +2, Hg +2, Pb +2 and O -2.

Thermal expansion and heat capacity of polymorph S6, from harmonic phonons in the learned potential
| At 300 K | Value | Error bar | The bar covers |
| --- | --- | --- | --- |
| Volume expansion, first order (10⁻⁶/K) | 36.2 | ±3.9 | supercell, mesh and strain; the two theories |
| Volume expansion, quasi-harmonic over volume (10⁻⁶/K) | 40.0 | ±3.8 | the two theories; the fit's range |
| Grüneisen parameter, αBV/Cv | 0.74 | ±0.08 | supercell, mesh and strain; the two theories |
| Cp (J/(K mol of atoms)) | 22.01 | ±0.05 | supercell, mesh and strain; the expansion's bar |
| Vibrational entropy (J/(K mol of atoms)) | 31.90 | ±0.01 | supercell, mesh and strain |
| Static bulk modulus (GPa) | 37.8 | ±0.1 | supercell, mesh and strain |
| Bulk modulus, quasi-harmonic over volume (GPa) | 34.6 | ±0.4 | the fit's range |
| Cp (J/(g K)) | 0.253 | ±0.001 | supercell, mesh and strain; the expansion's bar |
| Debye temperature of the hot limit, from the mean square frequency (K) | 534 | not calculated | nothing |

Linear expansion of S6 at 300 K, to first order (10⁻⁶/K)
| Run | Along a | Along b | Along c | Least principal value | Middle | Greatest |
| --- | --- | --- | --- | --- | --- | --- |
| Main | 10.2 | 9.0 | 11.3 | 5.8 | 10.5 | 19.9 |
| Repeated with other settings | 9.7 | 8.8 | 11.2 | 5.8 | 9.8 | 19.9 |

Against temperature
| T (K) | Volume expansion, first order (10⁻⁶/K) | Volume expansion, quasi-harmonic over volume (10⁻⁶/K) | Cp, first order (J/(g K)) | Bulk modulus, quasi-harmonic over volume (GPa) |
| --- | --- | --- | --- | --- |
| 100 | 25.5 | 26.3 | 0.152 | 36.5 |
| 200 | 33.5 | 35.8 | 0.222 | 35.6 |
| 300 | 36.2 | 40.0 | 0.253 | 34.6 |
| 400 | 37.3 | 42.9 | 0.268 | 33.6 |
| 600 | 38.2 | 47.9 | 0.281 | 31.5 |
| 900 | 38.6 | 56.4 | 0.290 | 28.2 |

Sources of the error bar on the first-order volume expansion of S6, added in quadrature
| Source | Arithmetic | Change (10⁻⁶/K) |
| --- | --- | --- |
| supercell, mesh and strain | 35.53 − 36.16 | −0.63 |
| the two theories | 39.98 − 36.16 | 3.82 |

Limits and warnings
No bar covers anharmonicity beyond the quasi-harmonic level or the functional's error.
No separate long-range electric term is added to the phonons, so the splitting of longitudinal from transverse optical modes is missing at Γ and rough near it.
Values above room temperature assume that the phase survives.

Wall time and hardware
The relaxation and the phonons at rest, under strain and at each volume, with their tests, in the learned potential, for S6 (64 atoms in the cell): 223 s on one H100 and 20 CPU cores, both shared with up to five other calculations.
